# A search for the voltage window for S9: VCo5F20

Its self-consistent runs, the preliminary ones and those for corrections included. Energies and band edges depend on the cutoff and k-points, and different programs and functionals share no zero
| Program | Functional | Cutoff (eV) | Cell | Å³/atom | k-points | Energy (eV) | Pressure (GPa) | Largest force (eV/Å) |
| --- | --- | --- | --- | --- | --- | --- | --- | --- |
| VASP | r2scan+rvv10 (spin) | 500 | Co2F6 | 10.287 | 13 | −61.10685 |  | 0.7741 |
| VASP | r2scan+rvv10 (spin) | 600 | Co2F6 | 11.210 | 16 | −61.63579 | 0.142 | 0.0008 |
| VASP | r2scan+rvv10 | 500 | Co2F6 | 11.210 | 24 | −61.06264 |  | 0.6143 |
| VASP | r2scan+rvv10 (spin) | 500 | Co2F6 | 11.210 | 24 | −61.56813 |  | 0.0113 |
| VASP | r2scan+rvv10 (spin) | 500 | Co2F6 | 11.210 | 24 | −61.91946 |  | 0.1611 |
| VASP | r2scan+rvv10 (spin) | 500 | Co4F12 | 11.210 | 36 | −123.59545 |  | 0.3190 |
| VASP | r2scan+rvv10 (spin) | 500 | Co2F6 | 11.210 | 28 | −61.56784 |  | 0.0105 |
| VASP | r2scan+rvv10 (spin) | 500 | Co4F12 | 11.210 | 12 | −123.51004 |  | 0.1701 |
| VASP | r2scan+rvv10 (spin) | 500 | Co4F12 | 11.210 | 36 | −123.82181 |  | 0.6483 |
| VASP | r2scan+rvv10 (spin) | 500 | Co4F12 | 11.210 | 31 | −123.52219 |  | 0.2029 |
| VASP | r2scan+rvv10 (spin) | 600 | Co4F12 | 11.358 | 12 | −124.18836 | −0.048 | 0.0091 |
| VASP | r2scan+rvv10 (spin) | 500 | V8F40 | 13.393 | 5 | −380.37592 |  | 0.5050 |
| VASP | r2scan+rvv10 | 600 | V8F40 | 12.939 | 4 | −380.45086 | −0.016 | 0.0165 |
| VASP | r2scan+rvv10 | 600 | V8F40 | 12.939 | 15 | −380.45245 | −0.009 | 0.0163 |
| VASP | r2scan+rvv10 (spin) | 500 | Li2Co4F12 | 10.455 | 9 | −142.03880 |  | 0.2301 |
| VASP | r2scan+rvv10 (spin) | 600 | Li2Co4F12 | 10.550 | 12 | −142.20794 | 0.006 | 0.0104 |
| VASP | r2scan+rvv10 | 500 | Li2Co4F12 | 10.550 | 15 | −138.01337 |  | 0.9002 |
| VASP | r2scan+rvv10 (spin) | 500 | Li2Co4F12 | 10.550 | 15 | −142.10882 |  | 0.0612 |
| VASP | r2scan+rvv10 (spin) | 500 | Li2Co4F12 | 10.550 | 15 | −142.15689 |  | 0.1624 |
| VASP | r2scan+rvv10 (spin) | 500 | Li2Co4F12 | 10.550 | 15 | −141.99869 |  | 0.1721 |
| VASP | r2scan+rvv10 (spin) | 500 | Li2Co4F12 | 10.550 | 15 | −142.24638 |  | 0.1440 |
| VASP | r2scan+rvv10 (spin) | 500 | Li4Co8F24 | 10.550 | 14 | −284.38739 |  | 0.1318 |
| VASP | r2scan+rvv10 (spin) | 600 | Li2Co4F12 | 10.550 | 32 | −142.35267 | −0.369 | 0.0964 |
| VASP | r2scan+rvv10 (spin) | 500 | Li2V2F12 | 11.984 | 11 | −122.51752 |  | 0.3102 |
| VASP | r2scan+rvv10 | 600 | Li2V2F12 | 11.587 | 10 | −122.62760 | −0.027 | 0.0024 |
| VASP | r2scan+rvv10 | 600 | Li2V2F12 | 11.587 | 35 | −122.62793 | −0.001 | 0.0028 |
| VASP | r2scan+rvv10 (spin) | 500 | Li1Co5F12 | 10.989 | 12 | −149.98358 |  | 0.1271 |
| VASP | r2scan+rvv10 (spin) | 600 | Li1Co5F12 | 11.030 | 15 | −150.06718 | −0.089 | 0.0062 |
| VASP | r2scan+rvv10 | 500 | Li1Co5F12 | 11.030 | 20 | −142.61573 |  | 1.0269 |
| VASP | r2scan+rvv10 (spin) | 500 | Li1Co5F12 | 11.030 | 20 | −149.98867 |  | 0.2815 |
| VASP | r2scan+rvv10 (spin) | 500 | Li1Co5F12 | 11.030 | 20 | −146.34321 |  | 0.7108 |
| VASP | r2scan+rvv10 (spin) | 500 | Li1Co5F12 | 11.030 | 20 | −150.07187 |  | 0.3193 |
| VASP | r2scan+rvv10 (spin) | 500 | Li1Co5F12 | 11.030 | 20 | −150.02680 |  | 0.2538 |
| VASP | r2scan+rvv10 (spin) | 500 | Li1Co5F12 | 11.030 | 20 | −150.03202 |  | 0.3204 |
| VASP | r2scan+rvv10 (spin) | 500 | Li2Co10F24 | 11.030 | 13 | −300.08726 |  | 0.3143 |
| VASP | r2scan+rvv10 (spin) | 600 | Li1Co5F12 | 11.030 | 50 | −150.22196 | −0.292 | 0.3049 |
| VASP | r2scan+rvv10 (spin) | 600 | Li1Co5F12 | 11.017 | 50 | −150.23719 | −0.035 | 0.0245 |

Further known sources of error: forms, sites, paths or phases that the search missed.
